# Phonons of S514 in DFT: SrCuHg3Au2I12

Calculated with VASP (r²SCAN+rVV10) and phonopy.

## The displacements

| Run | Atom | Displacement (Å) | Energy above the undisplaced cell (meV) | Restoring force over displacement (eV/Å²) | Electronic steps |
| --- | --- | --- | --- | --- | --- |
| 1 | Cu 1 | 0.0067 −0.0188 −0.0001 | 1.00 | 4.038 | 49 |
| 2 | Cu 1 | −0.0200 −0.0000 0.0000 | 0.40 | 1.578 | 40 |
| 3 | Cu 1 | −0.0004 −0.0035 −0.0197 | 1.01 | 4.779 | 42 |
| 4 | Sr 3 | 0.0067 −0.0188 −0.0001 | 0.57 | 2.832 | 20 |
| 5 | Sr 3 | −0.0200 −0.0000 0.0000 | 0.86 | 4.628 | 63 |
| 7 | I 5 | 0.0067 −0.0188 −0.0001 | 0.47 | 3.020 | 30 |
| 8 | I 5 | −0.0200 −0.0000 0.0000 | 0.70 | 3.220 | 20 |
| 9 | I 5 | −0.0004 −0.0035 −0.0197 | 0.94 | 5.591 | 65 |
| 10 | I 7 | 0.0067 −0.0188 −0.0001 | 0.27 | 1.573 | 44 |
| 11 | I 7 | −0.0200 −0.0000 0.0000 | 0.82 | 4.602 | 21 |
| 12 | I 7 | −0.0004 −0.0035 −0.0197 | 0.71 | 4.531 | 46 |
| 13 | I 9 | 0.0067 −0.0188 −0.0001 | 0.80 | 4.163 | 28 |
| 14 | I 9 | −0.0200 −0.0000 0.0000 | 0.31 | 1.487 | 48 |
| 15 | I 9 | −0.0004 −0.0035 −0.0197 | 0.85 | 4.276 | 19 |
| 16 | I 11 | 0.0067 −0.0188 −0.0001 | 0.69 | 2.663 | 22 |
| 17 | I 11 | −0.0200 −0.0000 0.0000 | 0.69 | 3.308 | 45 |
| 18 | I 11 | −0.0004 −0.0035 −0.0197 | 1.21 | 5.800 | 28 |
| 19 | I 13 | 0.0067 −0.0188 −0.0001 | 0.75 | 3.350 | 25 |
| 20 | I 13 | −0.0200 −0.0000 0.0000 | 0.72 | 3.359 | 36 |
| 21 | I 13 | −0.0004 −0.0035 −0.0197 | 1.07 | 4.750 | 23 |
| 22 | I 15 | 0.0067 −0.0188 −0.0001 | 0.96 | 4.591 | 45 |
| 23 | I 15 | −0.0200 −0.0000 0.0000 | 0.46 | 2.309 | 37 |
| 24 | I 15 | −0.0004 −0.0035 −0.0197 | 0.53 | 2.647 | 20 |
| 25 | I 17 | 0.0067 −0.0188 −0.0001 | 0.58 | 3.061 | 23 |
| 26 | I 17 | −0.0200 −0.0000 0.0000 | 0.81 | 4.275 | 31 |
| 27 | I 17 | −0.0004 −0.0035 −0.0197 | 1.07 | 5.224 | 29 |
| 28 | I 19 | 0.0067 −0.0188 −0.0001 | 1.48 | 7.856 | 40 |
| 29 | I 19 | −0.0200 −0.0000 0.0000 | 1.12 | 5.195 | 40 |
| 30 | I 19 | −0.0004 −0.0035 −0.0197 | 1.11 | 5.073 | 5 |
| 31 | I 21 | 0.0067 −0.0188 −0.0001 | 0.27 | 1.613 | 39 |
| 32 | I 21 | −0.0200 −0.0000 0.0000 | 0.82 | 3.993 | 27 |
| 33 | I 21 | −0.0004 −0.0035 −0.0197 | 0.83 | 4.894 | 54 |
| 34 | I 23 | 0.0067 −0.0188 −0.0001 | 0.35 | 1.640 | 39 |
| 35 | I 23 | −0.0200 −0.0000 0.0000 | 0.71 | 3.325 | 38 |
| 36 | I 23 | −0.0004 −0.0035 −0.0197 | 1.00 | 5.320 | 25 |
| 37 | I 25 | 0.0067 −0.0188 −0.0001 | 0.36 | 2.439 | 23 |
| 38 | I 25 | −0.0200 −0.0000 0.0000 | 0.54 | 2.544 | 44 |
| 39 | I 25 | −0.0004 −0.0035 −0.0197 | 0.74 | 3.553 | 27 |
| 40 | I 27 | 0.0067 −0.0188 −0.0001 | 1.73 | 7.904 | 42 |
| 41 | I 27 | −0.0200 −0.0000 0.0000 | 0.87 | 4.979 | 40 |
| 42 | I 27 | −0.0004 −0.0035 −0.0197 | 0.61 | 2.780 | 40 |
| 44 | Au 29 | −0.0200 −0.0000 0.0000 | 1.37 | 6.589 | 18 |
| 45 | Au 29 | −0.0004 −0.0035 −0.0197 | 1.62 | 6.987 | 22 |
| 46 | Au 31 | 0.0067 −0.0188 −0.0001 | 2.49 | 12.870 | 49 |
| 47 | Au 31 | −0.0200 −0.0000 0.0000 | 1.20 | 6.153 | 45 |
| 48 | Au 31 | −0.0004 −0.0035 −0.0197 | 0.53 | 3.076 | 22 |
| 49 | Hg 33 | 0.0067 −0.0188 −0.0001 | 0.75 | 3.733 | 33 |
| 50 | Hg 33 | −0.0200 −0.0000 0.0000 | 1.22 | 6.005 | 40 |
| 51 | Hg 33 | −0.0004 −0.0035 −0.0197 | 1.76 | 8.239 | 54 |
| 52 | Hg 35 | 0.0067 −0.0188 −0.0001 | 0.67 | 3.504 | 23 |
| 53 | Hg 35 | −0.0200 −0.0000 0.0000 | 0.90 | 5.090 | 35 |
| 54 | Hg 35 | −0.0004 −0.0035 −0.0197 | 1.62 | 9.003 | 22 |
| 55 | Hg 37 | 0.0067 −0.0188 −0.0001 | 0.03 | 0.751 | 22 |
| 56 | Hg 37 | −0.0200 −0.0000 0.0000 | 1.17 | 6.018 | 27 |
| 57 | Hg 37 | −0.0004 −0.0035 −0.0197 | 1.70 | 7.826 | 37 |
| 58 | Cu 1 | −0.0067 0.0188 0.0001 | 0.70 | 4.434 | 22 |
| 59 | Cu 1 | 0.0200 0.0000 −0.0000 | 0.27 | 1.678 | 19 |
| 60 | Cu 1 | 0.0004 0.0035 0.0197 | 0.77 | 3.993 | 50 |
| 61 | Sr 3 | −0.0067 0.0188 0.0001 | 0.54 | 2.856 | 50 |
| 62 | Sr 3 | 0.0200 0.0000 −0.0000 | 0.91 | 4.559 | 24 |
| 63 | Sr 3 | 0.0004 0.0035 0.0197 | 0.98 | 3.939 | 34 |
| 64 | I 5 | −0.0067 0.0188 0.0001 | 0.74 | 3.007 | 46 |
| 65 | I 5 | 0.0200 0.0000 −0.0000 | 0.58 | 3.280 | 49 |
| 67 | I 7 | −0.0067 0.0188 0.0001 | 0.35 | 1.608 | 19 |
| 68 | I 7 | 0.0200 0.0000 −0.0000 | 1.03 | 4.702 | 45 |
| 69 | I 7 | 0.0004 0.0035 0.0197 | 1.14 | 4.646 | 43 |
| 71 | I 9 | 0.0200 0.0000 −0.0000 | 0.26 | 1.501 | 53 |
| 72 | I 9 | 0.0004 0.0035 0.0197 | 0.82 | 3.987 | 39 |
| 73 | I 11 | −0.0067 0.0188 0.0001 | 0.36 | 2.627 | 38 |
| 74 | I 11 | 0.0200 0.0000 −0.0000 | 0.66 | 3.360 | 23 |
| 75 | I 11 | 0.0004 0.0035 0.0197 | 1.05 | 5.482 | 53 |
| 76 | I 13 | −0.0067 0.0188 0.0001 | 0.62 | 3.416 | 57 |
| 77 | I 13 | 0.0200 0.0000 −0.0000 | 0.63 | 3.298 | 35 |
| 78 | I 13 | 0.0004 0.0035 0.0197 | 0.87 | 4.850 | 35 |
| 79 | I 15 | −0.0067 0.0188 0.0001 | 0.91 | 4.783 | 22 |
| 80 | I 15 | 0.0200 0.0000 −0.0000 | 0.48 | 2.320 | 48 |
| 81 | I 15 | 0.0004 0.0035 0.0197 | 0.53 | 2.667 | 37 |
| 82 | I 17 | −0.0067 0.0188 0.0001 | 0.67 | 3.125 | 37 |
| 83 | I 17 | 0.0200 0.0000 −0.0000 | 0.90 | 4.177 | 43 |
| 84 | I 17 | 0.0004 0.0035 0.0197 | 1.07 | 5.377 | 59 |
| 85 | I 19 | −0.0067 0.0188 0.0001 | 1.52 | 7.275 | 19 |
| 86 | I 19 | 0.0200 0.0000 −0.0000 | 0.89 | 5.486 | 50 |
| 87 | I 19 | 0.0004 0.0035 0.0197 | 0.86 | 4.658 | 40 |
| 88 | I 21 | −0.0067 0.0188 0.0001 | 0.38 | 1.599 | 24 |
| 89 | I 21 | 0.0200 0.0000 −0.0000 | 0.81 | 4.086 | 51 |
| 90 | I 21 | 0.0004 0.0035 0.0197 | 1.15 | 5.025 | 28 |
| 91 | I 23 | −0.0067 0.0188 0.0001 | 0.30 | 1.577 | 20 |
| 92 | I 23 | 0.0200 0.0000 −0.0000 | 0.63 | 3.266 | 40 |
| 93 | I 23 | 0.0004 0.0035 0.0197 | 1.10 | 5.099 | 56 |
| 94 | I 25 | −0.0067 0.0188 0.0001 | 0.61 | 2.342 | 42 |
| 95 | I 25 | 0.0200 0.0000 −0.0000 | 0.49 | 2.564 | 23 |
| 96 | I 25 | 0.0004 0.0035 0.0197 | 0.68 | 3.427 | 45 |
| 97 | I 27 | −0.0067 0.0188 0.0001 | 1.56 | 8.518 | 20 |
| 98 | I 27 | 0.0200 0.0000 −0.0000 | 1.15 | 5.077 | 86 |
| 99 | I 27 | 0.0004 0.0035 0.0197 | 0.53 | 3.075 | 20 |
| 100 | Au 29 | −0.0067 0.0188 0.0001 | −0.01 | 0.759 | 20 |
| 101 | Au 29 | 0.0200 0.0000 −0.0000 | 1.20 | 6.225 | 39 |
| 102 | Au 29 | 0.0004 0.0035 0.0197 | 1.22 | 7.416 | 44 |
| 103 | Au 31 | −0.0067 0.0188 0.0001 | 2.58 | 12.642 | 19 |
| 104 | Au 31 | 0.0200 0.0000 −0.0000 | 1.13 | 6.174 | 53 |
| 105 | Au 31 | 0.0004 0.0035 0.0197 | 0.68 | 3.051 | 40 |
| 106 | Hg 33 | −0.0067 0.0188 0.0001 | 0.77 | 3.827 | 33 |
| 107 | Hg 33 | 0.0200 0.0000 −0.0000 | 1.18 | 6.015 | 22 |
| 108 | Hg 33 | 0.0004 0.0035 0.0197 | 1.56 | 8.256 | 23 |
| 109 | Hg 35 | −0.0067 0.0188 0.0001 | 0.75 | 3.548 | 42 |
| 110 | Hg 35 | 0.0200 0.0000 −0.0000 | 1.11 | 5.154 | 48 |
| 111 | Hg 35 | 0.0004 0.0035 0.0197 | 1.98 | 9.100 | 35 |
| 113 | Hg 37 | 0.0200 0.0000 −0.0000 | 1.22 | 5.856 | 46 |
| 114 | Hg 37 | 0.0004 0.0035 0.0197 | 1.44 | 7.793 | 36 |

## The run that the report quotes

```
DAV:  43    -0.115218262559E+04    0.93730E-05   -0.10403E-05 10904   0.167E-02    0.229E-01
DAV:  44    -0.115218262349E+04    0.21061E-05   -0.12906E-06  6616   0.708E-03    0.224E-01
DAV:  45    -0.115218261425E+04    0.92362E-05   -0.11134E-06  6408   0.107E-02    0.210E-01
DAV:  46    -0.115218256137E+04    0.52880E-04   -0.40901E-05 13816   0.386E-02    0.107E-01
DAV:  47    -0.115218254899E+04    0.12385E-04   -0.45784E-05 15832   0.254E-02    0.106E-01
DAV:  48    -0.115218255487E+04   -0.58853E-05   -0.39861E-06  9248   0.129E-02    0.107E-01
DAV:  49    -0.115218255538E+04   -0.51133E-06   -0.11496E-06  6240   0.840E-03
   1 F= -.11521826E+04 E0= -.11521535E+04  d E =-.580716E-01
```

```
  FREE ENERGIE OF THE ION-ELECTRON SYSTEM (eV)
  ---------------------------------------------------
  free  energy   TOTEN  =     -1152.18255538 eV

  energy  without entropy=    -1152.12448376  energy(sigma->0) =    -1152.15351957
 POSITION                                       TOTAL-FORCE (eV/Angst)
 -----------------------------------------------------------------------------------
     -3.30112     -3.41363     -3.08583        -0.009838     -0.010593      0.021874
     -7.65472     -3.41556     -3.07853         0.006920      0.015494      0.001523
     -1.54470     -7.40728    -20.16115         0.000211      0.000704     -0.007113
     -5.89830     -7.40922    -20.15385         0.001304      0.000841     -0.007391
     -0.49172     -3.32058    -11.13131         0.004412     -0.005959     -0.004694
     -4.84531     -3.32251    -11.12401         0.004458     -0.005965     -0.005275
     -4.46654     -9.47561     -8.25643        -0.000507     -0.006561     -0.022501
     -0.11295     -9.47368     -8.26372        -0.006254     -0.003013     -0.017634
     -3.27339     -1.55728     -1.30014        -0.002013     -0.002311      0.006240
     -7.62699     -1.55921     -1.29285        -0.000409      0.002419      0.006577
     -4.66832     -9.05261    -14.38017         0.000807      0.008936      0.002714
     -0.31473     -9.05068    -14.38746         0.000971      0.009037      0.002664
     -5.91256    -10.52797    -18.43616         0.002254      0.004369      0.006630
     -1.55897    -10.52604    -18.44346         0.001937      0.003884      0.006334
     -3.32563     -5.61741     -1.69145         0.000822      0.001387      0.001691
      1.02797     -5.61548     -1.69874         0.000190     -0.006455      0.005680
     -1.51339     -4.87466    -14.98599        -0.002208     -0.003617      0.003601
     -5.86699     -4.87659    -14.97869        -0.002020     -0.003823      0.003402
     -5.50060     -7.48583     -4.71811         0.001136     -0.006193      0.007109
     -1.14701     -7.48390     -4.72541         0.071813     -0.100090      0.011379
     -2.29294     -7.26694    -11.48342         0.001192     -0.002752     -0.005805
     -6.64653     -7.26888    -11.47613         0.001024     -0.002824     -0.005628
     -3.21620     -5.50052     -7.75249         0.001658     -0.001113     -0.005099
      1.13739     -5.49859     -7.75978         0.002240     -0.001008     -0.004438
     -3.71266     -6.77447    -17.81550         0.000558     -0.007000      0.004178
      0.64093     -6.77253    -17.82280         0.000397     -0.006563      0.004113
     -1.06030     -3.67386     -4.68051         0.058964     -0.109640     -0.013016
     -5.41389     -3.67579     -4.67321        -0.012275      0.005437     -0.001752
     -2.51008     -8.51690     -6.78011         0.006448      0.014825      0.017752
      1.84352     -8.51497     -6.78741        -0.001676      0.012525      0.023690
     -2.43509     -1.46722     -4.59216        -0.123828      0.227560     -0.035867
     -6.79543     -1.45032     -4.58478         0.002858      0.003578     -0.013596
     -3.28190     -4.02458    -13.18295        -0.000165     -0.001544      0.006591
     -7.63549     -4.02651    -13.17565        -0.000254     -0.001379      0.006394
     -3.13700     -9.55419    -16.50664        -0.003981     -0.004256     -0.007543
      1.21659     -9.55226    -16.51393        -0.003933     -0.004767     -0.007232
     -4.85870     -6.27923     -9.74229        -0.001396     -0.006737      0.007311
     -0.50510     -6.27730     -9.74959        -0.001816     -0.006830      0.007140
 -----------------------------------------------------------------------------------
    total drift:                                0.008854      0.025234     -0.021515
```

## Frequencies at the wave vectors that the supercell holds, in THz

(0.500, 0.500, 0.000): 0.24 0.49 0.61 0.64 0.71 0.74 0.79 0.86 1.00 1.08 1.09 1.18 1.21 1.28 1.30 1.32 1.38 1.42 1.44 1.47 1.51 1.58 1.64 1.70 1.73 1.75 1.82 1.84 1.86 1.96 2.00 2.06 2.07 2.12 2.33 2.40 2.41 2.47 2.48 2.59 2.81 3.24 3.33 3.51 3.76 3.83 3.88 3.92 4.18 4.30 4.78 5.15 5.18 5.48 5.62 5.64 5.68

Further known sources of error: the form of the fit or interpolation.
